# Thermal expansion and heat capacity: Ge2Bi3Sb3F32, polymorph F3

The nominal charges in Ge2Bi3Sb3F32 are Ge +4, Bi +3, Sb +5 and F -1.

Thermal expansion and heat capacity of polymorph F3, from harmonic phonons in the learned potential
Polymorph F3's values are those of ordering F3-1 (P1, 40 atoms) alone. It stands for 100% of the weight at 300 K, which is its own and that of any other orderings that weren't calculated and are assigned to it. It is periodic, so disorder among the sites isn't included.
| At 300 K | Value | Error bar | The bar covers |
| --- | --- | --- | --- |
| Volume expansion, first order (10⁻⁶/K) | 53.4 | ±4.2 | supercell, mesh and strain; the two theories |
| Volume expansion, quasi-harmonic over volume (10⁻⁶/K) | 57.6 | ±4.2 | the two theories; the fit's range |
| Grüneisen parameter, αBV/Cv | 0.60 | ±0.05 | supercell, mesh and strain; the two theories |
| Cp (J/(K mol of atoms)) | 20.48 | ±0.04 | supercell, mesh and strain; the expansion's bar |
| Vibrational entropy (J/(K mol of atoms)) | 25.69 | ±0.02 | supercell, mesh and strain |
| Static bulk modulus (GPa) | 25.5 | ±0.1 | supercell, mesh and strain |
| Bulk modulus, quasi-harmonic over volume (GPa) | 22.7 | ±0.2 | the fit's range |
| Cp (J/(g K)) | 0.469 | ±0.001 | supercell, mesh and strain; the expansion's bar |
| Debye temperature of the hot limit, from the mean square frequency (K) | 681 | not calculated | nothing |

Linear expansion of F3 at 300 K, to first order (10⁻⁶/K)
| Run | Along a | Along b | Along c | Least principal value | Middle | Greatest |
| --- | --- | --- | --- | --- | --- | --- |
| Main | 25.8 | 9.6 | 15.8 | 1.8 | 24.6 | 27.0 |
| Repeated with other settings | 25.8 | 10.6 | 16.1 | 2.7 | 25.0 | 26.7 |

Against temperature
| T (K) | Volume expansion, first order (10⁻⁶/K) | Volume expansion, quasi-harmonic over volume (10⁻⁶/K) | Cp, first order (J/(g K)) | Bulk modulus, quasi-harmonic over volume (GPa) |
| --- | --- | --- | --- | --- |
| 100 | 37.9 | 39.6 | 0.240 | 24.5 |
| 200 | 49.0 | 51.9 | 0.392 | 23.6 |
| 300 | 53.4 | 57.6 | 0.469 | 22.7 |
| 400 | 55.5 | 61.0 | 0.510 | 21.8 |
| 600 | 57.3 | 65.4 | 0.550 | 20.1 |
| 900 | 58.2 | 69.8 | 0.574 | 17.8 |

Sources of the error bar on the first-order volume expansion of F3, added in quadrature
| Source | Arithmetic | Change (10⁻⁶/K) |
| --- | --- | --- |
| supercell, mesh and strain | 54.36 − 53.42 | 0.94 |
| the two theories | 57.55 − 53.42 | 4.13 |

Limits and warnings
No bar covers anharmonicity beyond the quasi-harmonic level or the functional's error.
With the force constants interpolated between the supercell's own wave vectors, F3 has imaginary modes down to 0.54i THz, which are left out of any sum that meets them. At q = (0, 1/2, 0) in the conventional cell's reciprocal axes, interpolation gives 0.54i THz, and a supercell that holds that wave vector gives 0.53 THz. So that mode is an artefact of the interpolation. False softness tends to overstate the atoms' thermal motion, and makes other values that hang on the lowest modes less sure.
In F3 48% of the rms force at 600 K isn't harmonic, so its values at that temperature and above are rough.
No separate long-range electric term is added to the phonons, so the splitting of longitudinal from transverse optical modes is missing at Γ and rough near it.
Values above room temperature assume that the phase survives.

Wall time and hardware
The relaxation and the phonons at rest, under strain and at each volume, with their tests, in the learned potential, for F3 (40 atoms in the cell): 210 s on one H100 and 20 CPU cores, both shared with up to five other calculations.


The route over volume fits a parabola to the phonons' free energy and entropy. On the same volumes, other polynomials give:
| T (K) | Fit | Volume expansion (10⁻⁶/K) | Bulk modulus (GPa) |
| --- | --- | --- | --- |
| 900 | Parabola, as above | 69.8 | 17.8 |
| 900 | Cubic | 55.4 | 21.6 |
| 900 | Quartic | 46.3 | 25.7 |
So these quasi-harmonic values hang on the fit's order, which no bar covers. The higher orders also follow the noise more, so they
  don't replace the parabola's.